# Searches of neighbouring compositions: Ba5Eu2Se4O16

DFT here is VASP in r²SCAN+rVV10. “The potential” is a learned interatomic potential.

Eu2SeO5, as DFT relaxed it:
P-1; a 3.809, b 7.995, c 8.045, α 75.0, β 90.0, γ 85.9
Eu 2i 0.271 0.357 0.402
Eu 2i 0.272 0.336 0.926
Se 2i 0.037 0.958 0.268
O 2i 0.749 0.529 0.363
O 2i 0.782 0.146 0.876
O 2i 0.220 0.838 0.460
O 2i 0.246 0.146 0.223
O 2i 0.746 0.499 0.881
Eu has 7 O at 2.27–2.59 Å; Se has 3 O at 1.71 Å.

The relaxation of Eu2SeO5 on the coarser k-mesh, printed by the script:
step   energy/eV  volume/Å³  force/(eV/Å)  pressure/GPa  cycles
   1  -280.70244    234.273         0.628          1.93      43
   2  -280.72477     235.23        0.2293         0.025      28
   3  -280.69712    236.541         0.326        -0.604      62
   4  -280.75052    236.409        0.0893         0.072      45
   5  -280.75283    236.344        0.0259         0.592      19
   6  -280.75592    237.793        0.1623         -0.66      53
   7  -280.76739    237.039        0.1428        -0.385      76
   8  -280.68949    240.721        0.4123        -1.894      75
   9  -281.02131    237.039        0.1844        -0.523      49
  10  -281.03639    236.071        0.0312         0.032      28
  11   -281.0374    236.044        0.0141         0.057      20

VASP's OSZICAR for Eu2SeO5, on the final 6×3×3 k-mesh:
       N       E                     dE             d eps       ncg     rms          rms(c)
DAV:   1     0.219737409678E+04    0.21974E+04   -0.65318E+04 13585   0.198E+03
DAV:   2     0.352085533772E+03   -0.18453E+04   -0.15600E+04 13670   0.672E+02
DAV:   3    -0.239897431671E+03   -0.59198E+03   -0.51568E+03 17110   0.307E+02
DAV:   4    -0.324978159314E+03   -0.85081E+02   -0.81870E+02 18150   0.130E+02
DAV:   5    -0.328896180645E+03   -0.39180E+01   -0.38239E+01 20800   0.356E+01
DAV:   6    -0.329165071670E+03   -0.26889E+00   -0.26740E+00 23730   0.689E+00    0.865E+01
DAV:   7    -0.280279978704E+03    0.48885E+02   -0.43750E+01 19720   0.409E+01    0.724E+01
DAV:   8    -0.282644736648E+03   -0.23648E+01   -0.27456E+01 22140   0.368E+01    0.829E+01
DAV:   9    -0.280604338450E+03    0.20404E+01   -0.24687E+00 20660   0.141E+01    0.738E+01
DAV:  10    -0.281979801498E+03   -0.13755E+01   -0.56528E+00 21980   0.163E+01    0.701E+01
DAV:  11    -0.280694366639E+03    0.12854E+01   -0.46632E+00 19760   0.318E+01    0.319E+01
DAV:  12    -0.280891884432E+03   -0.19752E+00   -0.13287E+00 21110   0.807E+00    0.290E+01
DAV:  13    -0.280959814733E+03   -0.67930E-01   -0.27893E-01 23340   0.431E+00    0.267E+01
DAV:  14    -0.281590273204E+03   -0.63046E+00   -0.25136E+00 20060   0.146E+01    0.216E+01
DAV:  15    -0.281058940493E+03    0.53133E+00   -0.16207E+00 20300   0.860E+00    0.649E+00
DAV:  16    -0.281054443040E+03    0.44975E-02   -0.21149E-01 22370   0.388E+00    0.686E+00
DAV:  17    -0.281039692365E+03    0.14751E-01   -0.53014E-02 22910   0.245E+00    0.589E+00
DAV:  18    -0.281027328013E+03    0.12364E-01   -0.30353E-02 20150   0.205E+00    0.402E+00
DAV:  19    -0.281022158802E+03    0.51692E-02   -0.20292E-02 21950   0.129E+00    0.296E+00
DAV:  20    -0.281031103310E+03   -0.89445E-02   -0.79505E-03 21550   0.639E-01    0.313E+00
DAV:  21    -0.281055128624E+03   -0.24025E-01   -0.30562E-02 20170   0.222E+00    0.352E+00
DAV:  22    -0.281052931737E+03    0.21969E-02   -0.11569E-02 22060   0.101E+00    0.294E+00
DAV:  23    -0.281044742300E+03    0.81894E-02   -0.58879E-03 21200   0.112E+00    0.244E+00
DAV:  24    -0.281044305483E+03    0.43682E-03   -0.31442E-03 20540   0.304E-01    0.280E+00
DAV:  25    -0.281043581260E+03    0.72422E-03   -0.48061E-04 23570   0.172E-01    0.297E+00
DAV:  26    -0.281044104144E+03   -0.52288E-03   -0.36577E-04 21200   0.284E-01    0.218E+00
DAV:  27    -0.281043408517E+03    0.69563E-03   -0.83655E-04 22580   0.394E-01    0.180E+00
DAV:  28    -0.281041337791E+03    0.20707E-02   -0.21812E-03 21330   0.672E-01    0.159E+00
DAV:  29    -0.281040896154E+03    0.44164E-03   -0.10820E-03 22990   0.259E-01    0.131E+00
DAV:  30    -0.281040063477E+03    0.83268E-03   -0.54628E-04 20650   0.386E-01    0.107E+00
DAV:  31    -0.281039441546E+03    0.62193E-03   -0.10822E-03 21890   0.434E-01    0.108E+00
DAV:  32    -0.281039284713E+03    0.15683E-03   -0.84064E-04 22720   0.284E-01    0.596E-01
DAV:  33    -0.281039277982E+03    0.67303E-05   -0.28143E-04 20040   0.176E-01    0.482E-01
DAV:  34    -0.281039312561E+03   -0.34579E-04   -0.13404E-04 18450   0.715E-02    0.453E-01
DAV:  35    -0.281039341693E+03   -0.29131E-04   -0.18366E-05 15020   0.531E-02    0.400E-01
DAV:  36    -0.281039383007E+03   -0.41314E-04   -0.41493E-05 16880   0.888E-02    0.291E-01
DAV:  37    -0.281039437424E+03   -0.54417E-04   -0.13671E-04 20060   0.166E-01    0.131E-01
DAV:  38    -0.281039478825E+03   -0.41402E-04   -0.53933E-05 19560   0.788E-02    0.139E-01
DAV:  39    -0.281039518646E+03   -0.39821E-04   -0.12476E-05 12360   0.634E-02    0.115E-01
DAV:  40    -0.281039557400E+03   -0.38754E-04   -0.22153E-05 12890   0.724E-02    0.877E-02
DAV:  41    -0.281039584373E+03   -0.26973E-04   -0.33581E-05 14840   0.774E-02    0.109E-01
DAV:  42    -0.281039608260E+03   -0.23887E-04   -0.18652E-05 11070   0.544E-02    0.102E-01
DAV:  43    -0.281039637037E+03   -0.28777E-04   -0.25331E-05 14060   0.721E-02    0.933E-02
DAV:  44    -0.281039660195E+03   -0.23158E-04   -0.19855E-05 11150   0.640E-02    0.615E-02
DAV:  45    -0.281039680131E+03   -0.19936E-04   -0.24277E-05 12540   0.723E-02    0.425E-02
DAV:  46    -0.281039690154E+03   -0.10024E-04   -0.15479E-05 10300   0.461E-02    0.371E-02
DAV:  47    -0.281039696620E+03   -0.64658E-05   -0.50932E-06  8545   0.366E-02    0.430E-02
DAV:  48    -0.281039700500E+03   -0.38798E-05   -0.69405E-06  7725   0.365E-02
   1 F= -.28103970E+03 E0= -.28103970E+03  d E =-.907531E-05  mag=    24.0001

Ba2SeO4, as DFT relaxed it:
Pnma; a 7.482, b 5.595, c 11.569, α 90.0, β 90.0, γ 90.0
Ba 4c 0.567 0.250 0.781
Ba 4c 0.399 0.750 0.574
Se 4c 0.373 0.750 0.930
O 8d 0.256 0.991 0.882
O 4c 0.455 0.250 0.171
O 4c 0.371 0.250 0.601
Ba has 8 or 9 O at 2.55–3.14 Å; Se has 3 O at 1.70–1.74 Å.

The relaxation of Ba2SeO4 on the coarser k-mesh, printed by the script:
step   energy/eV  volume/Å³  force/(eV/Å)  pressure/GPa  cycles
   1  -432.57352    481.302        0.7161         1.462      10
   2  -432.56002    490.988        0.7202         0.375      22
   3  -432.62074     484.24        0.0362         0.018      10

VASP's OSZICAR for Ba2SeO4, on the final 4×3×2 k-mesh:
       N       E                     dE             d eps       ncg     rms          rms(c)
DAV:   1    -0.432645828016E+03   -0.43265E+03   -0.61432E+00  4424   0.149E+01    0.186E+00
DAV:   2    -0.432651348234E+03   -0.55202E-02   -0.48709E-01  5440   0.354E+00    0.137E+00
DAV:   3    -0.432639381652E+03    0.11967E-01   -0.12464E-01  5160   0.147E+00    0.655E-01
DAV:   4    -0.432635750064E+03    0.36316E-02   -0.26836E-02  4856   0.862E-01    0.259E-01
DAV:   5    -0.432636027174E+03   -0.27711E-03   -0.36721E-03  5624   0.303E-01    0.123E-01
DAV:   6    -0.432636002991E+03    0.24182E-04   -0.48653E-04  5472   0.893E-02    0.584E-02
DAV:   7    -0.432636090770E+03   -0.87778E-04   -0.15568E-04  4400   0.533E-02    0.222E-02
DAV:   8    -0.432636084237E+03    0.65329E-05   -0.13796E-05  2888   0.275E-02
   1 F= -.43263608E+03 E0= -.43263608E+03  d E =-.961564E-25

Ba3Se2O7, as DFT relaxed it:
P1; a 4.638, b 5.687, c 16.213, α 90.3, β 90.8, γ 90.0
Ba 0.589 0.161 0.462
Ba 0.109 0.660 0.501
Ba 0.494 0.169 0.107
Ba 0.557 0.666 0.881
Ba 0.613 0.668 0.294
Ba 0.068 0.164 0.704
Se 0.026 0.668 0.070
Se 0.028 0.168 0.935
Se 0.609 0.663 0.668
Se 0.067 0.169 0.282
O 0.123 0.931 0.343
O 0.612 0.683 0.443
O 0.663 0.168 0.952
O 0.064 0.400 0.871
O 0.976 0.664 0.663
O 0.555 0.430 0.731
O 0.393 0.668 0.058
O 0.981 0.439 0.135
O 0.096 0.163 0.541
O 0.981 0.904 0.133
O 0.122 0.402 0.346
O 0.064 0.932 0.872
O 0.555 0.899 0.731
O 0.694 0.169 0.275
Ba has 4 to 9 O at 2.41–3.16 Å (uncounted ones from 2.89); Se has 3 O at 1.69–1.74 Å.

The relaxation of Ba3Se2O7 on the coarser k-mesh, printed by the script:
step   energy/eV  volume/Å³  force/(eV/Å)  pressure/GPa  cycles
   1  -354.42195    425.354        0.6732         1.395      12
   2  -354.39494    433.898        0.6499         0.476      13
   3  -354.45796    429.286        0.0946        -0.271      12
   4  -354.45703    425.938        0.1651         0.035      11
   5  -354.46455    427.604        0.0324         0.022      12

VASP's OSZICAR for Ba3Se2O7, on the final 5×4×2 k-mesh:
       N       E                     dE             d eps       ncg     rms          rms(c)
DAV:   1    -0.354465109442E+03   -0.35447E+03   -0.48406E+00  6896   0.149E+01    0.161E+00
DAV:   2    -0.354473632049E+03   -0.85226E-02   -0.46809E-01  8352   0.390E+00    0.121E+00
DAV:   3    -0.354460631460E+03    0.13001E-01   -0.73027E-02  8296   0.149E+00    0.668E-01
DAV:   4    -0.354458777132E+03    0.18543E-02   -0.20147E-02  7688   0.738E-01    0.207E-01
DAV:   5    -0.354458744776E+03    0.32356E-04   -0.28072E-03  7872   0.284E-01    0.111E-01
DAV:   6    -0.354458734881E+03    0.98954E-05   -0.68083E-04  8064   0.141E-01    0.613E-02
DAV:   7    -0.354458735499E+03   -0.61838E-06   -0.15405E-04  7720   0.820E-02    0.148E-02
DAV:   8    -0.354458740837E+03   -0.53377E-05   -0.77799E-05  7768   0.458E-02    0.160E-02
DAV:   9    -0.354458737990E+03    0.28466E-05   -0.10360E-05  4736   0.193E-02
   1 F= -.35445874E+03 E0= -.35445874E+03  d E =-.143076E-18

Ba4Eu2Se2O11, as DFT relaxed it:
P-1; a 5.928, b 8.879, c 12.076, α 89.3, β 85.3, γ 90.0
Ba 2i 0.283 0.513 0.354
Ba 2i 0.216 0.480 0.869
Ba 2i 0.277 0.986 0.355
Ba 2i 0.217 0.016 0.870
Eu 2i 0.778 0.752 0.383
Eu 2i 0.237 0.748 0.624
Se 2i 0.268 0.742 0.105
Se 2i 0.702 0.756 0.875
O 2i 0.063 0.755 0.007
O 2i 0.767 0.499 0.352
O 2i 0.913 0.722 0.774
O 2i 0.464 0.741 0.803
O 2i 0.546 0.754 0.240
O 2i 0.696 0.451 0.898
O 2i 0.074 0.759 0.217
O 2i 0.590 0.757 0.549
O 2i 0.109 0.748 0.459
O 2i 0.805 0.007 0.347
O 2i 0.716 0.948 0.886
Ba has 7 to 10 O at 2.60–3.13 Å; Eu has 6 O at 2.20–2.64 Å; Se has 3 O at 1.71–1.77 Å.

The relaxation of Ba4Eu2Se2O11 on the coarser k-mesh, printed by the script:
step   energy/eV  volume/Å³  force/(eV/Å)  pressure/GPa  cycles
   1  -653.98254    633.482        0.6822         0.042     125
   2  -653.96146    620.891        0.6872         2.628      51
   3  -654.12268     632.43        0.1482         0.345      62
   4  -654.12393     633.13        0.1469         0.267      20
   5    -654.139    633.932        0.0632         0.221      50
   6  -654.14129    634.989        0.0801        -0.001      23
   7  -654.14408    635.254        0.0165          0.04      20
   8  -654.26696    635.254        0.1502         0.705      39
   9    -654.229    648.037        0.1323        -1.278      59
  10  -654.28816    638.362        0.1446        -0.432      23
  11   -654.2973     637.56         0.101        -0.377      26
  12  -654.30682    632.477        0.0319         0.255      29
  13  -654.30754    633.358        0.0206         0.023      20

VASP's OSZICAR for Ba4Eu2Se2O11, on the final 4×3×2 k-mesh:
DAV:   2     0.856567075908E+03   -0.44858E+04   -0.42577E+04 15350   0.749E+02
DAV:   3    -0.518378273105E+03   -0.13749E+04   -0.12146E+04 18990   0.356E+02
DAV:   4    -0.765017107227E+03   -0.24664E+03   -0.23814E+03 20460   0.182E+02
DAV:   5    -0.780656672730E+03   -0.15640E+02   -0.15360E+02 22080   0.557E+01
DAV:   6    -0.781628905636E+03   -0.97223E+00   -0.96493E+00 22850   0.141E+01    0.102E+02
DAV:   7    -0.668048048909E+03    0.11358E+03   -0.61599E+01 19750   0.413E+01    0.928E+01
DAV:   8    -0.668210418258E+03   -0.16237E+00   -0.40653E+01 19680   0.652E+01    0.134E+02
DAV:   9    -0.651957288219E+03    0.16253E+02   -0.51850E+01 18660   0.362E+01    0.885E+01
DAV:  10    -0.652672373562E+03   -0.71509E+00   -0.17406E+01 21030   0.146E+01    0.827E+01
DAV:  11    -0.653138913851E+03   -0.46654E+00   -0.23826E+00 21300   0.661E+00    0.731E+01
DAV:  12    -0.655811236290E+03   -0.26723E+01   -0.18025E+01 19990   0.226E+01    0.584E+01
DAV:  13    -0.657742934965E+03   -0.19317E+01   -0.44782E+00 19970   0.139E+01    0.522E+01
DAV:  14    -0.657565847152E+03    0.17709E+00   -0.88086E-01 20720   0.794E+00    0.494E+01
DAV:  15    -0.657645271663E+03   -0.79425E-01   -0.32596E-01 20800   0.428E+00    0.611E+01
DAV:  16    -0.657933182263E+03   -0.28791E+00   -0.80334E-01 20660   0.614E+00    0.384E+01
DAV:  17    -0.655650800132E+03    0.22824E+01   -0.17412E+00 21290   0.127E+01    0.196E+01
DAV:  18    -0.654213159246E+03    0.14376E+01   -0.10199E+00 21150   0.957E+00    0.170E+01
DAV:  19    -0.653469225522E+03    0.74393E+00   -0.56613E-01 21410   0.536E+00    0.184E+01
DAV:  20    -0.653195672293E+03    0.27355E+00   -0.53548E-01 22230   0.331E+00    0.199E+01
DAV:  21    -0.653350193824E+03   -0.15452E+00   -0.60575E-02 20450   0.134E+00    0.218E+01
DAV:  22    -0.653754775190E+03   -0.40458E+00   -0.14314E-01 19930   0.295E+00    0.193E+01
DAV:  23    -0.653732008475E+03    0.22767E-01   -0.56982E-02 19890   0.178E+00    0.153E+01
DAV:  24    -0.653456897921E+03    0.27511E+00   -0.59051E-01 20960   0.255E+00    0.107E+01
DAV:  25    -0.653681853919E+03   -0.22496E+00   -0.81352E-02 20130   0.220E+00    0.112E+01
DAV:  26    -0.653754239366E+03   -0.72385E-01   -0.10463E-01 21640   0.158E+00    0.880E+00
DAV:  27    -0.653822508285E+03   -0.68269E-01   -0.11578E+00 20540   0.246E+00    0.757E+00
DAV:  28    -0.653812759600E+03    0.97487E-02   -0.33497E-02 17450   0.831E-01    0.725E+00
DAV:  29    -0.653864041879E+03   -0.51282E-01   -0.23127E-02 21510   0.768E-01    0.711E+00
DAV:  30    -0.653866228165E+03   -0.21863E-02   -0.24820E-02 20650   0.110E+00    0.670E+00
DAV:  31    -0.653928642189E+03   -0.62414E-01   -0.12209E-02 21190   0.939E-01    0.599E+00
DAV:  32    -0.654050897211E+03   -0.12226E+00   -0.62243E-02 19700   0.216E+00    0.636E+00
DAV:  33    -0.654085573968E+03   -0.34677E-01   -0.47403E-02 21890   0.799E-01    0.639E+00
DAV:  34    -0.654062040016E+03    0.23534E-01   -0.89677E-03 21390   0.736E-01    0.525E+00
DAV:  35    -0.654082614325E+03   -0.20574E-01   -0.21278E-02 20680   0.857E-01    0.638E+00
DAV:  36    -0.654132483771E+03   -0.49869E-01   -0.42832E-02 20820   0.130E+00    0.776E+00
DAV:  37    -0.654173023784E+03   -0.40540E-01   -0.26783E-02 21700   0.857E-01    0.859E+00
DAV:  38    -0.654184097840E+03   -0.11074E-01   -0.10895E-02 21690   0.382E-01    0.825E+00
DAV:  39    -0.654197861973E+03   -0.13764E-01   -0.18658E-02 21160   0.607E-01    0.734E+00
DAV:  40    -0.654205788470E+03   -0.79265E-02   -0.55452E-03 21340   0.316E-01    0.809E+00
DAV:  41    -0.654203596065E+03    0.21924E-02   -0.93778E-03 21550   0.372E-01    0.764E+00
DAV:  42    -0.654203752767E+03   -0.15670E-03   -0.36093E-02 21530   0.490E-01    0.714E+00
DAV:  43    -0.654221626331E+03   -0.17874E-01   -0.21504E-02 19720   0.875E-01    0.848E+00
DAV:  44    -0.654227396995E+03   -0.57707E-02   -0.12437E-02 21730   0.487E-01    0.889E+00
DAV:  45    -0.654227113712E+03    0.28328E-03   -0.34437E-03 19370   0.366E-01    0.925E+00
DAV:  46    -0.654226430660E+03    0.68305E-03   -0.14448E-02 19670   0.109E+00    0.803E+00
DAV:  47    -0.654232086202E+03   -0.56555E-02   -0.12930E-02 21910   0.613E-01    0.902E+00
DAV:  48    -0.654232235693E+03   -0.14949E-03   -0.24663E-03 21390   0.345E-01    0.908E+00
DAV:  49    -0.654235631741E+03   -0.33960E-02   -0.51069E-03 19080   0.686E-01    0.843E+00
DAV:  50    -0.654234427230E+03    0.12045E-02   -0.53625E-03 21710   0.338E-01    0.922E+00
DAV:  51    -0.654233727628E+03    0.69960E-03   -0.15899E-03 21050   0.256E-01    0.883E+00
DAV:  52    -0.654235037570E+03   -0.13099E-02   -0.36149E-03 19980   0.566E-01    0.724E+00
DAV:  53    -0.654234870700E+03    0.16687E-03   -0.78487E-03 20740   0.589E-01    0.585E+00
DAV:  54    -0.654234818152E+03    0.52548E-04   -0.42184E-03 21800   0.366E-01    0.509E+00
DAV:  55    -0.654234352335E+03    0.46582E-03   -0.99910E-04 19810   0.206E-01    0.444E+00
DAV:  56    -0.654234480119E+03   -0.12778E-03   -0.18099E-03 19360   0.220E-01    0.384E+00
DAV:  57    -0.654234759327E+03   -0.27921E-03   -0.23988E-03 19600   0.262E-01    0.331E+00
DAV:  58    -0.654234908081E+03   -0.14875E-03   -0.74977E-04 20060   0.101E-01    0.319E+00
DAV:  59    -0.654234948547E+03   -0.40465E-04   -0.89911E-05 12870   0.386E-02    0.320E+00
DAV:  60    -0.654234957315E+03   -0.87683E-05   -0.19986E-05 10130   0.170E-02
   1 F= -.65423496E+03 E0= -.65423496E+03  d E =-.624719E-23  mag=    23.9949

Eu2Se3O9, as DFT relaxed it:
P-1; a 6.934, b 7.787, c 9.023, α 71.4, β 75.5, γ 64.0
Eu 2i 0.631 0.345 0.322
Eu 2i 0.223 0.315 0.124
Se 2i 0.458 0.169 0.739
Se 2i 0.189 0.771 0.043
Se 2i 0.873 0.774 0.488
O 2i 0.681 0.021 0.829
O 2i 0.637 0.793 0.615
O 2i 0.389 0.799 0.897
O 2i 0.311 0.330 0.857
O 2i 0.895 0.341 0.055
O 2i 0.540 0.333 0.591
O 2i 0.691 0.437 0.822
O 2i 0.157 0.992 0.588
O 2i 0.032 0.676 0.639
Eu has 8 or 9 O at 2.31–2.67 Å; Se has 3 O at 1.66–1.76 Å.

The relaxation of Eu2Se3O9 on the coarser k-mesh, printed by the script:
step   energy/eV  volume/Å³  force/(eV/Å)  pressure/GPa  cycles
   1  -395.68286    440.703        0.3744        -2.316       5
   2  -395.80161    431.938         0.382        -1.879      32
   3  -395.96725    416.133        0.2295        -0.644      37
   4  -395.96345    406.423        0.1675         0.664      24
   5  -395.99353    410.093        0.0583         0.024      40
   6  -395.98844    409.425        0.1258         0.053      29
   7   -395.9959    410.186        0.0511        -0.033      17
   8  -395.99624    408.944        0.0485        -0.507      22
   9  -395.99124    408.944        0.0477         0.263      83
  10  -395.97908    417.171        0.0525        -0.707      43
  11  -395.99695    411.467        0.0337        -0.168      24

VASP's OSZICAR for Eu2Se3O9, on the final 4×4×3 k-mesh:
DAV:  21    -0.396125730004E+03    0.15951E+00   -0.32345E-01 26511   0.649E+00    0.269E+01
DAV:  22    -0.396092903358E+03    0.32827E-01   -0.71451E-02 28149   0.147E+00    0.260E+01
DAV:  23    -0.396069187906E+03    0.23715E-01   -0.15486E-02 28311   0.151E+00    0.260E+01
DAV:  24    -0.396028208359E+03    0.40980E-01   -0.71076E-02 26700   0.457E+00    0.219E+01
DAV:  25    -0.395891393044E+03    0.13682E+00   -0.24430E-01 26232   0.579E+00    0.226E+01
DAV:  26    -0.395948480044E+03   -0.57087E-01   -0.35893E-01 28698   0.419E+00    0.229E+01
DAV:  27    -0.396039753959E+03   -0.91274E-01   -0.54478E-02 26448   0.316E+00    0.214E+01
DAV:  28    -0.396034736315E+03    0.50176E-02   -0.48042E-02 26925   0.278E+00    0.208E+01
DAV:  29    -0.396023449907E+03    0.11286E-01   -0.41766E-02 29283   0.203E+00    0.209E+01
DAV:  30    -0.396025213537E+03   -0.17636E-02   -0.13951E-02 24333   0.611E-01    0.215E+01
DAV:  31    -0.396025441422E+03   -0.22789E-03   -0.19684E-03 32343   0.139E-01    0.216E+01
DAV:  32    -0.396024771866E+03    0.66956E-03   -0.54567E-04 27186   0.226E-01    0.215E+01
DAV:  33    -0.396027290945E+03   -0.25191E-02   -0.30691E-04 28752   0.193E-01    0.213E+01
DAV:  34    -0.396038679772E+03   -0.11389E-01   -0.20338E-03 27789   0.761E-01    0.210E+01
DAV:  35    -0.396054201555E+03   -0.15522E-01   -0.17249E-02 26340   0.187E+00    0.212E+01
DAV:  36    -0.396025880344E+03    0.28321E-01   -0.33841E-02 27537   0.254E+00    0.203E+01
DAV:  37    -0.396015100962E+03    0.10779E-01   -0.28073E-02 30273   0.158E+00    0.203E+01
DAV:  38    -0.396006572273E+03    0.85287E-02   -0.74947E-03 27663   0.939E-01    0.191E+01
DAV:  39    -0.395991851435E+03    0.14721E-01   -0.10796E-02 26367   0.181E+00    0.182E+01
DAV:  40    -0.395987800684E+03    0.40508E-02   -0.14673E-02 29445   0.134E+00    0.181E+01
DAV:  41    -0.395989638991E+03   -0.18383E-02   -0.43229E-03 27042   0.461E-01    0.183E+01
DAV:  42    -0.395990599237E+03   -0.96025E-03   -0.10147E-03 27366   0.489E-01    0.171E+01
DAV:  43    -0.395992628946E+03   -0.20297E-02   -0.39901E-03 26934   0.979E-01    0.157E+01
DAV:  44    -0.395992811963E+03   -0.18302E-03   -0.18801E-03 26403   0.229E-01    0.149E+01
DAV:  45    -0.395992864370E+03   -0.52407E-04   -0.17484E-04 19653   0.132E-01    0.149E+01
DAV:  46    -0.395992535905E+03    0.32846E-03   -0.76355E-04 26745   0.364E-01    0.143E+01
DAV:  47    -0.395992614431E+03   -0.78525E-04   -0.35557E-04 29616   0.145E-01    0.142E+01
DAV:  48    -0.395993111717E+03   -0.49729E-03   -0.48281E-04 27852   0.296E-01    0.132E+01
DAV:  49    -0.395993792248E+03   -0.68053E-03   -0.27250E-03 26853   0.561E-01    0.103E+01
DAV:  50    -0.395994108806E+03   -0.31656E-03   -0.97145E-04 29256   0.276E-01    0.101E+01
DAV:  51    -0.395994711912E+03   -0.60311E-03   -0.37644E-04 27294   0.346E-01    0.951E+00
DAV:  52    -0.395996733598E+03   -0.20217E-02   -0.93950E-03 26826   0.128E+00    0.594E+00
DAV:  53    -0.395996683430E+03    0.50169E-04   -0.29084E-03 28599   0.518E-01    0.607E+00
DAV:  54    -0.395996573834E+03    0.10960E-03   -0.94238E-04 28563   0.363E-01    0.539E+00
DAV:  55    -0.395997224025E+03   -0.65019E-03   -0.90100E-04 25458   0.481E-01    0.508E+00
DAV:  56    -0.395997458790E+03   -0.23477E-03   -0.65576E-04 29022   0.294E-01    0.431E+00
DAV:  57    -0.395997598639E+03   -0.13985E-03   -0.28017E-04 27537   0.130E-01    0.386E+00
DAV:  58    -0.395997703497E+03   -0.10486E-03   -0.52093E-05 20913   0.834E-02    0.359E+00
DAV:  59    -0.395997752084E+03   -0.48586E-04   -0.16909E-04 26106   0.165E-01    0.270E+00
DAV:  60    -0.395998112591E+03   -0.36051E-03   -0.22034E-04 28635   0.184E-01    0.176E+00
DAV:  61    -0.395998326096E+03   -0.21350E-03   -0.13198E-04 23820   0.121E-01    0.143E+00
DAV:  62    -0.395998481521E+03   -0.15542E-03   -0.36240E-04 24135   0.379E-01    0.137E+00
DAV:  63    -0.395998628329E+03   -0.14681E-03   -0.26684E-04 28716   0.160E-01    0.120E+00
DAV:  64    -0.395998691043E+03   -0.62714E-04   -0.81144E-05 19968   0.991E-02    0.108E+00
DAV:  65    -0.395998797922E+03   -0.10688E-03   -0.18703E-05 16179   0.630E-02    0.951E-01
DAV:  66    -0.395998937247E+03   -0.13932E-03   -0.36533E-05 18555   0.925E-02    0.825E-01
DAV:  67    -0.395999040791E+03   -0.10354E-03   -0.92512E-05 20652   0.136E-01    0.751E-01
DAV:  68    -0.395999147014E+03   -0.10622E-03   -0.83958E-05 24666   0.131E-01    0.442E-01
DAV:  69    -0.395999205948E+03   -0.58934E-04   -0.49784E-05 20454   0.867E-02    0.311E-01
DAV:  70    -0.395999230946E+03   -0.24998E-04   -0.20877E-05 14667   0.375E-02    0.278E-01
DAV:  71    -0.395999300867E+03   -0.69921E-04   -0.19442E-05 14910   0.110E-01    0.770E-02
DAV:  72    -0.395999345748E+03   -0.44881E-04   -0.41250E-05 18807   0.764E-02    0.967E-02
DAV:  73    -0.395999356232E+03   -0.10484E-04   -0.17205E-05 12813   0.291E-02    0.903E-02
DAV:  74    -0.395999366315E+03   -0.10083E-04   -0.32531E-06  9348   0.222E-02    0.665E-02
DAV:  75    -0.395999388089E+03   -0.21774E-04   -0.63707E-06  9825   0.462E-02    0.433E-02
DAV:  76    -0.395999405766E+03   -0.17677E-04   -0.65881E-06  9816   0.381E-02    0.271E-02
DAV:  77    -0.395999416737E+03   -0.10971E-04   -0.42478E-06  9519   0.276E-02    0.276E-02
DAV:  78    -0.395999425458E+03   -0.87204E-05   -0.37838E-06  9303   0.214E-02    0.221E-02
DAV:  79    -0.395999427651E+03   -0.21933E-05   -0.95382E-06 11013   0.121E-02
   1 F= -.39599943E+03 E0= -.39599943E+03  d E =-.183613E-11  mag=    24.0000

Eu2O3, as DFT relaxed it:
Ia-3; a 10.838, b 10.838, c 10.838, α 90.0, β 90.0, γ 90.0
Eu 8b 0.250 0.250 0.250
Eu 24d 0.500 0.750 0.470
O 48e 0.150 0.381 0.388
Eu has 6 O at 2.29–2.37 Å.

The relaxation of Eu2O3 on the coarser k-mesh, printed by the script:
step   energy/eV  volume/Å³  force/(eV/Å)  pressure/GPa  cycles
   1  -890.44415    641.581        0.0349        -1.077      56
   2  -890.45724    635.782        0.0058         0.175      16
   3  -890.46087    636.593        0.0018         0.042      20

VASP's OSZICAR for Eu2O3, on the final 5×5×5 k-mesh:
DAV:   6    -0.101436857326E+04   -0.15169E+01   -0.14910E+01 27495   0.110E+01    0.172E+02
DAV:   7    -0.874163895707E+03    0.14020E+03   -0.18544E+02 23220   0.517E+01    0.147E+02
DAV:   8    -0.893213035696E+03   -0.19049E+02   -0.63563E+01 25605   0.440E+01    0.186E+02
DAV:   9    -0.897097836682E+03   -0.38848E+01   -0.12642E+01 25185   0.126E+01    0.217E+02
DAV:  10    -0.896685482158E+03    0.41235E+00   -0.30916E+00 24735   0.887E+00    0.207E+02
DAV:  11    -0.889740355753E+03    0.69451E+01   -0.12731E+01 24375   0.255E+01    0.168E+02
DAV:  12    -0.900728765861E+03   -0.10988E+02   -0.14618E+01 25890   0.408E+01    0.121E+02
DAV:  13    -0.914745090069E+03   -0.14016E+02   -0.71439E+00 25275   0.843E+00    0.113E+02
DAV:  14    -0.889787987529E+03    0.24957E+02   -0.22694E+01 22695   0.201E+01    0.562E+01
DAV:  15    -0.890687458793E+03   -0.89947E+00   -0.53707E+00 25920   0.144E+01    0.645E+01
DAV:  16    -0.890768476173E+03   -0.81017E-01   -0.99539E-01 21435   0.302E+00    0.702E+01
DAV:  17    -0.890269987547E+03    0.49849E+00   -0.75933E-01 25620   0.397E+00    0.570E+01
DAV:  18    -0.890344927672E+03   -0.74940E-01   -0.15371E+00 26565   0.534E+00    0.416E+01
DAV:  19    -0.890169090694E+03    0.17584E+00   -0.19830E+00 24990   0.137E+01    0.333E+01
DAV:  20    -0.890398491907E+03   -0.22940E+00   -0.72124E-01 24330   0.266E+00    0.393E+01
DAV:  21    -0.890567757591E+03   -0.16927E+00   -0.67337E-02 29085   0.134E+00    0.413E+01
DAV:  22    -0.890510240905E+03    0.57517E-01   -0.79229E-02 25680   0.387E+00    0.399E+01
DAV:  23    -0.890978013359E+03   -0.46777E+00   -0.83176E-01 24510   0.707E+00    0.477E+01
DAV:  24    -0.890881317196E+03    0.96696E-01   -0.16140E-01 25260   0.216E+00    0.384E+01
DAV:  25    -0.890663927250E+03    0.21739E+00   -0.45955E-02 26730   0.214E+00    0.349E+01
DAV:  26    -0.890599550454E+03    0.64377E-01   -0.42848E-02 25995   0.100E+00    0.319E+01
DAV:  27    -0.890866914833E+03   -0.26736E+00   -0.53201E-02 23100   0.185E+00    0.316E+01
DAV:  28    -0.890732202836E+03    0.13471E+00   -0.32653E-02 23910   0.150E+00    0.252E+01
DAV:  29    -0.890626640403E+03    0.10556E+00   -0.30081E-02 25080   0.135E+00    0.208E+01
DAV:  30    -0.890539562617E+03    0.87078E-01   -0.30995E-02 27930   0.110E+00    0.181E+01
DAV:  31    -0.890581743548E+03   -0.42181E-01   -0.12340E-02 21810   0.655E-01    0.177E+01
DAV:  32    -0.890554030843E+03    0.27713E-01   -0.17419E-02 23490   0.857E-01    0.141E+01
DAV:  33    -0.890550208810E+03    0.38220E-02   -0.11113E-02 25905   0.543E-01    0.119E+01
DAV:  34    -0.890549048730E+03    0.11601E-02   -0.26263E-03 23775   0.225E-01    0.121E+01
DAV:  35    -0.890549011400E+03    0.37330E-04   -0.11896E-03 26850   0.168E-01    0.118E+01
DAV:  36    -0.890554418986E+03   -0.54076E-02   -0.18052E-02 24450   0.855E-01    0.960E+00
DAV:  37    -0.890558405002E+03   -0.39860E-02   -0.18217E-02 26475   0.843E-01    0.830E+00
DAV:  38    -0.890549550742E+03    0.88543E-02   -0.13014E-02 26595   0.702E-01    0.733E+00
DAV:  39    -0.890530475281E+03    0.19075E-01   -0.14854E-02 24375   0.943E-01    0.551E+00
DAV:  40    -0.890516578951E+03    0.13896E-01   -0.10391E-02 27300   0.627E-01    0.380E+00
DAV:  41    -0.890502078230E+03    0.14501E-01   -0.67827E-03 25545   0.708E-01    0.271E+00
DAV:  42    -0.890495366546E+03    0.67117E-02   -0.57839E-03 27405   0.446E-01    0.219E+00
DAV:  43    -0.890488831370E+03    0.65352E-02   -0.27939E-03 26055   0.526E-01    0.134E+00
DAV:  44    -0.890484467352E+03    0.43640E-02   -0.38309E-03 29325   0.625E-01    0.152E+00
DAV:  45    -0.890482981885E+03    0.14855E-02   -0.26743E-03 27030   0.305E-01    0.182E+00
DAV:  46    -0.890482852212E+03    0.12967E-03   -0.10082E-03 21465   0.105E-01    0.186E+00
DAV:  47    -0.890483080572E+03   -0.22836E-03   -0.13971E-04 18180   0.791E-02    0.179E+00
DAV:  48    -0.890483281721E+03   -0.20115E-03   -0.72964E-05 19650   0.539E-02    0.166E+00
DAV:  49    -0.890482921699E+03    0.36002E-03   -0.13514E-04 21825   0.129E-01    0.140E+00
DAV:  50    -0.890482099028E+03    0.82267E-03   -0.37796E-04 23850   0.253E-01    0.134E+00
DAV:  51    -0.890481306701E+03    0.79233E-03   -0.98159E-04 26910   0.356E-01    0.136E+00
DAV:  52    -0.890481335305E+03   -0.28604E-04   -0.36765E-04 23145   0.671E-02    0.127E+00
DAV:  53    -0.890481245290E+03    0.90015E-04   -0.23169E-05 13560   0.379E-02    0.128E+00
DAV:  54    -0.890481325119E+03   -0.79829E-04   -0.12479E-05 11295   0.424E-02    0.125E+00
DAV:  55    -0.890481409023E+03   -0.83904E-04   -0.83775E-06  9990   0.344E-02    0.123E+00
DAV:  56    -0.890481245734E+03    0.16329E-03   -0.58146E-05 16245   0.106E-01    0.129E+00
DAV:  57    -0.890481066355E+03    0.17938E-03   -0.32254E-04 23985   0.151E-01    0.176E+00
DAV:  58    -0.890480698795E+03    0.36756E-03   -0.25308E-04 22320   0.173E-01    0.202E+00
DAV:  59    -0.890480482033E+03    0.21676E-03   -0.27847E-04 25695   0.109E-01    0.242E+00
DAV:  60    -0.890480392615E+03    0.89418E-04   -0.12150E-04 20385   0.107E-01    0.284E+00
DAV:  61    -0.890480368633E+03    0.23982E-04   -0.66540E-05 18075   0.461E-02    0.303E+00
DAV:  62    -0.890481001058E+03   -0.63242E-03   -0.12508E-03 22815   0.406E-01    0.238E+00
DAV:  63    -0.890481007703E+03   -0.66453E-05   -0.30734E-04 21435   0.456E-02    0.213E+00
DAV:  64    -0.890480998082E+03    0.96214E-05   -0.24161E-05 13665   0.544E-02
   1 F= -.89048100E+03 E0= -.89046111E+03  d E =-.397762E-01  mag=    96.0001

BaO, as DFT relaxed it:
Fm-3m; a 5.522, b 5.522, c 5.522, α 90.0, β 90.0, γ 90.0
Ba 4a 0.000 0.000 0.000
O 4b 0.500 0.000 0.000
Ba has 6 O at 2.76 Å.

The relaxation of BaO on the coarser k-mesh, printed by the script:
step  energy/eV  volume/Å³  force/(eV/Å)  pressure/GPa  cycles
   1   -38.7773     42.511             0        -0.786      10
   2  -38.77823     42.097             0        -0.036      10

VASP's OSZICAR for BaO, on the final 7×7×7 k-mesh:
       N       E                     dE             d eps       ncg     rms          rms(c)
DAV:   1    -0.391787963637E+02   -0.39179E+02   -0.45506E+00  1840   0.563E+00    0.391E+00
DAV:   2    -0.388038422589E+02    0.37495E+00   -0.31919E+00  1936   0.735E+00    0.147E+00
DAV:   3    -0.387804050469E+02    0.23437E-01   -0.15324E-01  1808   0.183E+00    0.409E-01
DAV:   4    -0.387784435471E+02    0.19615E-02   -0.74003E-03  2080   0.539E-01    0.731E-02
DAV:   5    -0.387785032173E+02   -0.59670E-04   -0.31699E-04  1760   0.853E-02    0.468E-02
DAV:   6    -0.387785517079E+02   -0.48491E-04   -0.75481E-05  1984   0.454E-02    0.230E-02
DAV:   7    -0.387785424715E+02    0.92365E-05   -0.14507E-05  1808   0.151E-02    0.677E-03
DAV:   8    -0.387785419918E+02    0.47962E-06   -0.13459E-06  1968   0.588E-03
   1 F= -.38778542E+02 E0= -.38778542E+02  d E =-.312432E-38

BaSeO3, as DFT relaxed it:
P21/m; a 4.688, b 5.627, c 6.776, α 90.0, β 106.8, γ 90.0
Ba 2e 0.342 0.750 0.708
Se 2e 0.932 0.250 0.840
O 4f 0.178 0.985 0.322
O 2e 0.692 0.750 0.121
Ba has 9 O at 2.76–3.06 Å; Se has 3 O at 1.70–1.71 Å.

The relaxation of BaSeO3 on the coarser k-mesh, printed by the script:
step   energy/eV  volume/Å³  force/(eV/Å)  pressure/GPa  cycles
   1  -138.81237    174.856        0.0666        -0.788       8
   2  -138.82493    171.378        0.0679         0.143       9
   3  -138.82684    171.151        0.0089         0.019      10

VASP's OSZICAR for BaSeO3, on the final 5×4×4 k-mesh:
       N       E                     dE             d eps       ncg     rms          rms(c)
DAV:   1    -0.138887655780E+03   -0.13889E+03   -0.27741E+00  4856   0.196E+01    0.197E+00
DAV:   2    -0.138828167714E+03    0.59488E-01   -0.24208E-01  5904   0.640E+00    0.734E-01
DAV:   3    -0.138828961170E+03   -0.79346E-03   -0.40003E-02  4944   0.132E+00    0.392E-01
DAV:   4    -0.138828215352E+03    0.74582E-03   -0.11086E-02  5976   0.992E-01    0.187E-01
DAV:   5    -0.138827770950E+03    0.44440E-03   -0.22244E-03  5088   0.526E-01    0.739E-02
DAV:   6    -0.138827818740E+03   -0.47789E-04   -0.64974E-04  5736   0.182E-01    0.454E-02
DAV:   7    -0.138827834367E+03   -0.15627E-04   -0.10883E-04  5248   0.121E-01    0.152E-02
DAV:   8    -0.138827828926E+03    0.54406E-05   -0.12386E-05  4136   0.556E-02    0.416E-03
DAV:   9    -0.138827827970E+03    0.95596E-06   -0.35058E-06  3056   0.196E-02
   1 F= -.13882783E+03 E0= -.13882783E+03  d E =-.379286E-20

The lowest states of the two searches for Ba4Eu2Se2O11, in the potential:
group  atoms  Å³/atom  meV/atom
P-1       38    16.67       0.0
P1        38    16.88       2.2
P1        38    16.89       2.2
P1        19    16.79       2.5
P1        38    16.82       5.2
P1        57    16.83       7.6
P1        19    16.64       9.5
P1        38    16.87      10.8
P1        38    16.89      14.0
P1        38    16.94      14.3
P1        38    16.82      15.8
P21       38    17.13      17.3

The lowest of them:
P-1; a 5.942, b 8.848, c 12.096, α 90.7, β 95.0, γ 90.1
Ba 2i 0.723 0.484 0.349
Ba 2i 0.782 0.524 0.869
Ba 2i 0.724 0.013 0.351
Ba 2i 0.781 0.983 0.869
Eu 2i 0.222 0.248 0.384
Eu 2i 0.760 0.253 0.621
Se 2i 0.738 0.257 0.102
Se 2i 0.301 0.243 0.873
O 2i 0.940 0.243 0.007
O 2i 0.202 0.499 0.347
O 2i 0.091 0.270 0.772
O 2i 0.537 0.262 0.803
O 2i 0.449 0.247 0.241
O 2i 0.295 0.551 0.898
O 2i 0.923 0.234 0.216
O 2i 0.409 0.250 0.550
O 2i 0.886 0.250 0.458
O 2i 0.199 0.994 0.346
O 2i 0.295 0.053 0.888
Ba has 6 to 9 O at 2.59–3.11 Å (uncounted ones from 3.12); Eu has 5 or 6 O at 2.17–2.58 Å (uncounted ones from 2.66); Se has 3 O at 1.69–1.74 Å.

The lowest of them:
Cmc21; a 24.775, b 12.499, c 6.262, α 90.0, β 90.0, γ 90.0
Ba 8b 0.837 0.612 0.033
Ba 8b 0.672 0.629 0.050
Ba 4a 0.000 0.132 0.072
Ba 4a 0.000 0.616 0.024
Eu 8b 0.914 0.118 0.559
Eu 8b 0.585 0.134 0.524
Se 8b 0.750 0.626 0.546
O 8b 0.922 0.757 0.793
O 8b 0.884 0.998 0.809
O 8b 0.617 0.747 0.776
O 8b 0.586 0.001 0.777
O 4a 0.000 0.912 0.123
O 8b 0.760 0.764 0.895
O 8b 0.683 0.872 0.098
O 8b 0.751 0.973 0.861
O 4a 0.000 0.662 0.440
Ba has 5 to 9 O at 2.60–3.14 Å (uncounted ones from 3.16); Eu has 5 or 6 O at 2.20–2.47 Å; Se has 3 O at 1.69–1.70 Å.

The lowest states of the two searches for Ba5Eu2Se2O12, in the potential:
group  atoms  Å³/atom  meV/atom
C2        21    18.34       0.0
P1        42    18.21       6.8
P1        42    17.83       8.4
P1        42    17.96       8.7
P1        21    17.84       9.0
P1        21    17.88      10.8
P1        42    18.26      12.4
P1        42    18.30      14.1
P1        21    17.67      14.6
P1        42    17.77      16.5
P1        42    18.13      16.7
P1        42    18.70      21.5

The lowest of them:
C2; a 19.887, b 4.419, c 9.364, α 90.0, β 110.6, γ 90.0
Ba 4c 0.129 0.120 0.700
Ba 4c 0.192 0.123 0.333
Ba 2a 0.000 0.087 0.000
Eu 4c 0.053 0.614 0.383
Se 4c 0.346 0.137 0.978
O 4c 0.142 0.014 0.994
O 4c 0.272 0.116 0.821
O 4c 0.063 0.617 0.633
O 4c 0.049 0.112 0.312
O 4c 0.088 0.569 0.097
O 4c 0.175 0.618 0.487
Ba has 4 to 8 O at 2.53–3.01 Å; Eu has 5 O at 2.25–2.31 Å; Se has 3 O at 1.68–1.71 Å.

The lowest of them:
P1; a 7.344, b 7.397, c 9.690, α 75.2, β 68.8, γ 82.1
Ba 0.592 0.824 0.907
Ba 0.956 0.114 0.456
Ba 0.862 0.506 0.146
Ba 0.548 0.052 0.261
Ba 0.310 0.582 0.336
Ba 0.880 0.359 0.777
Eu 0.227 0.719 0.732
Eu 0.427 0.197 0.623
Se 0.349 0.367 0.026
Se 0.074 0.952 0.052
Se 0.702 0.642 0.493
O 0.793 0.856 0.417
O 0.219 0.324 0.214
O 0.911 0.503 0.473
O 0.605 0.636 0.682
O 0.276 0.986 0.548
O 0.607 0.295 0.389
O 0.273 0.594 0.977
O 0.233 0.946 0.142
O 0.250 0.468 0.632
O 0.678 0.135 0.705
O 0.931 0.656 0.854
O 0.219 0.991 0.863
O 0.606 0.753 0.175
O 0.943 0.159 0.059
O 0.572 0.388 0.032
Ba has 4 to 7 O at 2.42–3.00 Å (uncounted ones from 2.94); Eu has 5 O at 2.11–2.62 Å (uncounted ones from 2.65); Se has 3 O at 1.68–1.73 Å.

The lowest states of the two searches for Ba3Eu2Se2O10, in the potential:
group  atoms  Å³/atom  meV/atom
P1        34    16.58       0.0
P1        34    16.77       0.1
P1        34    16.85       0.1
P1        34    16.70       0.3
P1        34    16.75       3.1
P1        34    16.69       9.1
P1        34    16.68      26.0
P1        17    16.65      26.3
P1        34    16.87      26.6
P1        34    16.85      32.9
P1        34    16.71      35.9
P1        34    16.98      36.4

The lowest of them:
P1; a 6.233, b 6.275, c 14.734, α 89.0, β 78.1, γ 89.8
Ba 0.871 0.491 0.146
Ba 0.540 0.993 0.854
Ba 0.247 0.923 0.417
Ba 0.166 0.417 0.585
Ba 0.381 0.992 0.135
Ba 0.037 0.494 0.864
Eu 0.737 0.382 0.443
Eu 0.680 0.878 0.560
Eu 0.963 0.994 0.998
Eu 0.461 0.494 0.001
Se 0.599 0.464 0.731
Se 0.799 0.990 0.274
Se 0.110 0.957 0.715
Se 0.286 0.486 0.276
O 0.479 0.142 0.511
O 0.926 0.143 0.510
O 0.802 0.294 0.743
O 0.089 0.297 0.299
O 0.633 0.205 0.298
O 0.377 0.304 0.743
O 0.549 0.571 0.840
O 0.920 0.046 0.160
O 0.761 0.290 0.993
O 0.663 0.789 0.010
O 0.937 0.644 0.490
O 0.490 0.643 0.493
O 0.341 0.807 0.702
O 0.622 0.800 0.257
O 0.142 0.702 0.254
O 0.916 0.786 0.697
O 0.043 0.961 0.835
O 0.409 0.426 0.163
O 0.160 0.698 0.013
O 0.265 0.202 0.982
Ba has 6 to 9 O at 2.59–3.18 Å (uncounted ones from 3.17); Eu has 5 or 6 O at 2.25–2.68 Å (uncounted ones from 2.78); Se has 3 O at 1.68–1.73 Å.

The lowest states of the two searches for Ba2Eu2SeO7, in the potential:
group  atoms  Å³/atom  meV/atom
P1        24    17.25       0.0
P1        24    17.26       0.0
P-1       24    19.01       5.0
Cc        24    17.08       5.8
Cc        24    17.08       5.8
Cc        24    16.79       7.6
Cc        24    16.79       7.6
P1        24    17.46      13.2
P1        24    17.45      13.2
P1        24    19.17      13.3
P1        24    16.73      14.2
P1        24    16.70      14.9

The lowest of them:
P1; a 6.246, b 6.334, c 10.852, α 74.8, β 87.4, γ 89.9
Ba 0.450 0.328 0.884
Ba 0.501 0.486 0.514
Ba 0.954 0.846 0.890
Ba 0.002 0.022 0.520
Eu 0.974 0.436 0.702
Eu 0.477 0.909 0.698
Eu 0.000 0.573 0.302
Eu 0.503 0.122 0.301
Se 0.483 0.732 0.135
Se 0.936 0.256 0.094
O 0.044 0.504 0.089
O 0.764 0.302 0.359
O 0.214 0.658 0.757
O 0.259 0.331 0.356
O 0.715 0.643 0.761
O 0.969 0.622 0.494
O 0.670 0.309 0.090
O 0.996 0.239 0.943
O 0.697 0.814 0.207
O 0.232 0.178 0.699
O 0.286 0.866 0.200
O 0.727 0.170 0.702
O 0.511 0.880 0.981
O 0.473 0.905 0.494
Ba has 6 or 7 O at 2.62–3.05 Å; Eu has 5 or 6 O at 2.18–2.60 Å (uncounted ones from 2.70); Se has 3 O at 1.69–1.72 Å.

The lowest states of the two searches for BaEu2SeO6, in the potential:
group  atoms  Å³/atom  meV/atom
P1        30    16.21       0.0
P1        30    16.17       4.6
P1        30    16.20       7.3
P1        30    16.41       8.7
P1        30    16.27      11.1
P-1       20    17.36      11.3
P1        30    16.35      12.0
P-1       20    14.60      25.5
P1        10    15.84      35.3
P-1       20    15.87      42.1
P1        20    15.82      42.3
P21       20    17.03      45.2

The lowest of them:
P1; a 6.598, b 6.680, c 12.835, α 81.3, β 89.9, γ 60.8
Ba 0.345 0.295 0.345
Ba 0.551 0.772 0.574
Ba 0.881 0.122 0.576
Eu 0.604 0.991 0.861
Eu 0.228 0.741 0.853
Eu 0.859 0.369 0.850
Eu 0.264 0.976 0.082
Eu 0.582 0.287 0.079
Eu 0.969 0.581 0.079
Se 0.034 0.873 0.355
Se 0.631 0.665 0.308
Se 0.256 0.382 0.666
O 0.393 0.240 0.566
O 0.543 0.746 0.767
O 0.236 0.055 0.901
O 0.870 0.067 0.770
O 0.944 0.642 0.897
O 0.634 0.928 0.046
O 0.496 0.592 0.221
O 0.936 0.028 0.233
O 0.161 0.001 0.416
O 0.904 0.552 0.271
O 0.298 0.247 0.161
O 0.649 0.491 0.423
O 0.222 0.650 0.634
O 0.982 0.428 0.648
O 0.903 0.301 0.035
O 0.789 0.942 0.422
O 0.532 0.353 0.900
O 0.256 0.665 0.036
Ba has 6 or 7 O at 2.46–2.94 Å; Eu has 5 to 7 O at 2.23–2.75 Å (uncounted ones from 2.72); Se has 3 O at 1.67–1.72 Å.

The lowest states of the two searches for Eu2SeO5, in the potential:
group  atoms  Å³/atom  meV/atom
P-1       16    14.64       0.0
P-1       16    14.64       0.0
P-1       16    13.97       2.1
P1        32    14.66       6.1
P21       16    14.67       8.4
P21       16    14.67       8.4
P1        32    14.73      10.6
Pmn21     16    14.14      15.9
P-1       32    13.62      18.8
P1        32    13.70      20.8
P21       16    14.82      21.2
P21/m     16    14.17      23.6

The lowest of them:
P-1; a 3.801, b 7.950, c 8.049, α 75.0, β 90.0, γ 85.7
Eu 2i 0.272 0.360 0.401
Eu 2i 0.273 0.338 0.926
Se 2i 0.039 0.958 0.268
O 2i 0.748 0.531 0.363
O 2i 0.784 0.148 0.875
O 2i 0.218 0.838 0.460
O 2i 0.247 0.145 0.223
O 2i 0.746 0.500 0.881
Eu has 7 O at 2.25–2.59 Å; Se has 3 O at 1.70 Å.

The lowest states of the two searches for Ba2SeO4, in the potential:
group  atoms  Å³/atom  meV/atom
Pnma      28    17.19       0.0
Pnma      28    17.19       0.0
P21/m     14    18.04       5.0
P21/m     14    18.03       5.0
Pm        14    18.14      11.0
Pm        14    18.14      11.0
P1        28    18.03      17.0
P1        28    18.09      17.0
P1        28    17.57      17.3
P1        28    18.06      18.5
P21/c     28    19.12      18.8
P21/c     28    19.12      18.8

The lowest of them:
Pnma; a 7.483, b 5.575, c 11.537, α 90.0, β 90.0, γ 90.0
Ba 4c 0.070 0.250 0.281
Ba 4c 0.899 0.750 0.074
Se 4c 0.874 0.750 0.429
O 8d 0.758 0.991 0.382
O 4c 0.954 0.250 0.670
O 4c 0.874 0.250 0.101
Ba has 8 or 9 O at 2.54–3.15 Å; Se has 3 O at 1.69–1.72 Å.

The lowest states of the two searches for Ba3Se2O7, in the potential:
group  atoms  Å³/atom  meV/atom
P1        24    17.72       0.0
P1        24    18.02       0.5
P1        24    18.02       0.5
C2/m      24    17.73       0.5
P-1       24    18.23       1.6
P-1       24    18.23       1.6
P2/c      24    18.97       2.7
P1        24    18.21       5.7
P1        24    19.04       6.5
P1        24    17.12       7.0
P1        24    18.43      12.9
P1        24    19.22      13.9

The lowest of them:
P1; a 4.626, b 5.669, c 16.222, α 90.2, β 90.7, γ 90.0
Ba 0.594 0.162 0.461
Ba 0.114 0.662 0.503
Ba 0.490 0.169 0.107
Ba 0.553 0.667 0.881
Ba 0.623 0.666 0.296
Ba 0.067 0.166 0.705
Se 0.021 0.668 0.070
Se 0.024 0.168 0.935
Se 0.607 0.665 0.669
Se 0.073 0.167 0.281
O 0.130 0.930 0.342
O 0.617 0.675 0.444
O 0.662 0.169 0.952
O 0.061 0.400 0.871
O 0.971 0.666 0.663
O 0.552 0.432 0.731
O 0.386 0.667 0.057
O 0.975 0.440 0.135
O 0.100 0.165 0.541
O 0.976 0.903 0.132
O 0.129 0.400 0.344
O 0.061 0.933 0.872
O 0.552 0.900 0.731
O 0.701 0.167 0.275
Ba has 6 to 9 O at 2.41–3.16 Å (uncounted ones from 2.89); Se has 3 O at 1.68–1.72 Å.
